# A swap for F2-1: TaVAu2O6

Its self-consistent runs, the preliminary ones and those for corrections included. Energies and band edges depend on the cutoff and k-points, and different programs and functionals share no zero. A gap that is reported also takes in k-points off these meshes
| Program | Functional | Cutoff (eV) | Cell | Å³/atom | k-points | Energy (eV) | Band edges on its mesh (eV) | Pressure (GPa) | Largest force (eV/Å) |
| --- | --- | --- | --- | --- | --- | --- | --- | --- | --- |
| Our DFT code | r2scan+rvv10 | 500 | Au4Ta2V2O12 | 13.321 | 14 | −85184.44642 | 10.5049 11.6495 | −0.470 | 0.1400 |
| Our DFT code | r2scan+rvv10 | 500 | Au4Ta2V2O12 | 13.297 | 14 | −85184.44879 | 10.5536 11.7103 | −0.010 | 0.0064 |
| Our DFT code | r2scan+rvv10 | 500 | Au4Ta2V2O12 | 13.297 | 44 | −85184.44999 | 10.7393 11.6278 | −0.012 | 0.0070 |
| Our DFT code | r2scan+rvv10 | 500 | Au24V12Ta12O72 | 13.297 | 5 | −511105.22072 | 10.5786 11.1497 | −0.360 | 0.0152 |
| Our DFT code | r2scan+rvv10 (spin) | 500 | Au24V12Ta12O72 | 13.297 | 5 | −511105.22072 | 10.5786 11.1496 | −0.360 | 0.0152 |
| Our DFT code | r2scan+rvv10 (spin) | 500 | Au24V12Ta12O72 | 13.297 | 5 | −511105.22072 | 10.5786 11.1497 | −0.360 | 0.0152 |
| Our DFT code | r2scan+rvv10 | 500 | Au24V12Ta12O72 | 13.297 | 4 | −511105.19445 | 10.5587 11.1341 | −0.324 | 0.0065 |
| Our DFT code | r2scan+rvv10 (spin) | 500 | Au24V12Ta12O72 | 13.297 | 4 | −511105.19445 | 10.5587 11.1340 | −0.324 | 0.0064 |
| Our DFT code | r2scan+rvv10 | 500 | Au4Ta2V2O12 | 13.297 | 91 | −85184.44997 | 10.7195 11.6208 | −0.012 | 0.0070 |
| Our DFT code | r2scan+rvv10 | 500 | Au4Ta2V2O12 | 13.297 | 30 | −85184.44986 | 10.6031 11.6607 |  |  |
| Our DFT code | r2scan+rvv10 | 500 | Au4Ta2V2O12 | 13.297 | 20 | −85184.44985 | 10.5530 11.6656 | −0.013 | 0.0063 |
| Our DFT code | r2scan+rvv10 | 500 | Au24V12Ta12O72 | 13.297 | 16 | −511105.22108 | 10.7319 11.1302 | −0.359 | 0.0152 |
| Our DFT code | r2scan+rvv10 | 500 | Au24V12Ta12O72 | 13.297 | 12 | −511105.19481 | 10.7264 11.1151 | −0.323 | 0.0062 |
| Our DFT code | r2scan+rvv10 | 500 | Au24Ta12V12O72 | 13.297 | 5 | −511106.69888 | 10.5525 11.6651 | −0.007 | 0.0213 |
